# Electron–phonon coupling and superconductivity: LuGa2W3, polymorph S4

The DFT runs are in VASP (r²SCAN+rVV10).

LuGa2W3 is treated as an alloy, with no charges.

Electron–phonon coupling of polymorph S4, by frozen phonons at Γ alone, in the cell of 48 atoms (r²SCAN+rVV10, on the modes of the learned potential PET-MAD, with each group's stiffness from DFT; 3 patterns of signs; Gaussians of 0.15 eV in the average over the Fermi surface)
Structure: S4 (C2/m), 48 atoms
| Quantity | Value | Error bar |
| --- | --- | --- |
| Coupling λ | 0.19 | ±0.04 |
| Logarithmic mean phonon (K) | 184 | not estimated |
| Sommerfeld coefficient, with the factor 1 + λ (mJ/(K² mol of atoms)) | 0.73 | ±0.11 |

Superconducting temperature by Allen and Dynes's formula (K)
| Coulomb repulsion μ*, a setting | At λ = 0.19 | At λ = 0.15 | At λ = 0.23 |
| --- | --- | --- | --- |
| 0 | 0.22 | 0.05 | 0.58 |
| 0.1 | under 0.01 | under 0.01 | under 0.01 |
| 0.13 | under 0.01 | under 0.01 | under 0.01 |
| 0.16 | under 0.01 | under 0.01 | under 0.01 |

By group of phonons
| Frequency (THz) | Modes | Part of λ | DFT's stiffness over PET-MAD's |
| --- | --- | --- | --- |
| 2.2 | 13 | 0.045 ± 0.003 | 1.25 |
| 3.1 | 22 | 0.032 ± 0.003 | 1.11 |
| 4.4 | 51 | 0.060 ± 0.004 | 1.19 |
| 5.8 | 37 | 0.042 ± 0.006 | 1.15 |
| 7.6 | 18 | 0.008 ± 0.001 | 1.09 |

Against the smearing. λ and the Sommerfeld coefficient take the density of states at 0.15 eV, 0.262 per eV and atom. The carriers' calculation, which interpolates the bands, has 0.226 at 300 K, a difference that isn't counted in the bars.
| Gaussians' width (eV) | States per eV and atom at the Fermi level | λ in 48 atoms, at a fixed density of states |
| --- | --- | --- |
| 0.05 | 0.2679 | 0.161 |
| 0.1 | 0.2594 | 0.166 |
| 0.15 | 0.2616 | 0.188 |
| 0.2 | 0.2705 | 0.206 |
| 0.3 | 0.2943 | 0.220 |

Sources of the error bar on λ
| Sampling | Difference from the smaller cell, its sampling included | Gaussians' width in the average | In the density of states | In quadrature |
| --- | --- | --- | --- | --- |
| 0.009 | not tested | 0.032 | 0.023 | 0.041 |

Limits
The supercell is the primitive cell, so only the phonons at Γ are sampled, and no acoustic ones. No bar covers that, and it may be the largest error.
A supercell of 144 atoms wasn't run, so λ's change with the cell's size is untested.
The Coulomb repulsion μ* wasn't calculated, so the temperature is given for several settings, and always with the same mean phonon.
Every mode takes its group's mean correction to the stiffness, though the coupling itself softens the modes that couple most. Using the mean therefore tends to underestimate λ, which no bar covers.
The theory is isotropic and harmonic. Spin polarisation, spin fluctuations and spin–orbit coupling are left out, and no bar covers those or the functional's error.

Wall time and hardware
Phonons by finite displacements in PET-MAD, supercells of 144 and 48 atoms: 140 s of wall time on 16 virtual x86-64 CPUs (AMD EPYC), loading included
VASP, r²SCAN+rVV10, 48 atoms on 96 wave vectors: 7547 s of wall time on 60 virtual x86-64 CPUs
VASP, r²SCAN+rVV10, displaced supercell of 48 atoms on 12 wave vectors: a median of 568 s of wall time each over 30 runs, on 60 virtual x86-64 CPUs
